# A search for the first reaction for F1-2: Sr6Ti3Ge2RuO18

Its self-consistent runs, the preliminary ones and those for corrections included. Energies and band edges depend on the cutoff and k-points, and different programs and functionals share no zero
| Program | Functional | Cutoff (eV) | Cell | Å³/atom | k-points | Energy (eV) | Pressure (GPa) | Largest force (eV/Å) |
| --- | --- | --- | --- | --- | --- | --- | --- | --- |
| VASP | r2scan+rvv10 (spin) | 500 | Sr2Ge1Ti1O6 | 11.342 | 8 | −132.63279 |  | 0.0613 |
| VASP | r2scan+rvv10 | 600 | Sr2Ge1Ti1O6 | 11.366 | 4 | −132.63808 | 0.004 | 0.0018 |
| VASP | r2scan+rvv10 | 600 | Sr2Ge1Ti1O6 | 11.366 | 16 | −132.65443 | −0.019 | 0.0035 |
| VASP | r2scan+rvv10 (spin) | 500 | O24Ru4Sr8Ti4 | 11.975 | 6 | −567.20354 |  | 0.0271 |
| VASP | r2scan+rvv10 (spin) | 600 | O24Ru4Sr8Ti4 | 11.902 | 6 | −567.34636 | −0.055 | 0.0032 |
| VASP | r2scan+rvv10 | 500 | O24Ru4Sr8Ti4 | 11.902 | 9 | −565.90505 |  | 0.0845 |
| VASP | r2scan+rvv10 (spin) | 500 | O24Ru4Sr8Ti4 | 11.902 | 9 | −567.34692 |  | 0.0762 |
| VASP | r2scan+rvv10 (spin) | 500 | O24Ru4Sr8Ti4 | 11.902 | 15 | −566.83254 |  | 0.4038 |
| VASP | r2scan+rvv10 (spin) | 500 | O24Ru4Sr8Ti4 | 11.902 | 9 | −566.64911 |  | 0.1723 |
| VASP | r2scan+rvv10 (spin) | 600 | O24Ru4Sr8Ti4 | 11.900 | 10 | −566.96105 | −0.019 | 0.0050 |
| VASP | r2scan+rvv10 (spin) | 600 | O24Ru4Sr8Ti4 | 11.902 | 20 | −567.44341 | −0.068 | 0.0203 |
| VASP | r2scan+rvv10 (spin) | 600 | O24Ru4Sr8Ti4 | 11.900 | 33 | −566.98760 | 0.004 | 0.1776 |
| VASP | r2scan+rvv10 (spin) | 600 | O24Ru4Sr8Ti4 | 11.901 | 33 | −567.00287 | −0.004 | 0.0032 |
| VASP | r2scan+rvv10 (spin) | 500 | Ca10F5 | 28.522 | 6 | −161.09037 |  | 0.1512 |
| VASP | r2scan+rvv10 (spin) | 600 | Ca10F5 | 28.144 | 13 | −161.16098 | 0.001 | 0.0221 |
| VASP | r2scan+rvv10 | 500 | Ca10F5 | 28.144 | 21 | −160.84773 |  | 0.0873 |
| VASP | r2scan+rvv10 (spin) | 500 | Ca10F5 | 28.144 | 21 | −161.13123 |  | 0.0374 |
| VASP | r2scan+rvv10 (spin) | 600 | Ca10F5 | 28.144 | 36 | −161.15317 | −0.015 | 0.0381 |
| VASP | r2scan+rvv10 (spin) | 500 | Ca2F6 | 11.819 | 18 | −65.28829 |  | 0.0969 |
| VASP | r2scan+rvv10 (spin) | 600 | Ca2F6 | 11.754 | 32 | −65.27925 | −0.020 | 0.0066 |
| VASP | r2scan+rvv10 | 500 | Ca2F6 | 11.754 | 48 | −65.31796 |  | 0.0132 |
| VASP | r2scan+rvv10 (spin) | 500 | Ca2F6 | 11.754 | 48 | −65.28390 |  | 0.0110 |
| VASP | r2scan+rvv10 (spin) | 500 | Ca2F6 | 11.754 | 48 | −65.28541 |  | 0.0081 |
| VASP | r2scan+rvv10 (spin) | 500 | Ca2F6 | 11.754 | 48 | −65.31796 |  | 0.0141 |
| VASP | r2scan+rvv10 (spin) | 500 | Ca4F12 | 11.754 | 42 | −130.63603 |  | 0.0121 |
| VASP | r2scan+rvv10 (spin) | 500 | Ca2F6 | 11.754 | 53 | −65.28646 |  | 0.0108 |
| VASP | r2scan+rvv10 (spin) | 500 | Ca4F12 | 11.754 | 28 | −130.64431 |  | 0.0169 |
| VASP | r2scan+rvv10 | 600 | Ca2F6 | 11.754 | 138 | −65.28955 | −0.586 | 0.0094 |
| VASP | r2scan+rvv10 (spin) | 500 | Ca1F2 | 13.533 | 10 | −30.16720 |  | 0.0000 |
| VASP | r2scan+rvv10 | 600 | Ca1F2 | 13.219 | 8 | −30.17696 | 0.033 | 0.0000 |
| VASP | r2scan+rvv10 | 600 | Ca1F2 | 13.219 | 29 | −30.17706 | 0.017 | 0.0000 |
| VASP | r2scan+rvv10 (spin) | 500 | Ca4F8 | 12.305 | 12 | −120.42224 |  | 0.0464 |
| VASP | r2scan+rvv10 | 600 | Ca4F8 | 12.062 | 10 | −120.42164 | −0.067 | 0.0078 |
| VASP | r2scan+rvv10 | 600 | Ca4F8 | 12.062 | 36 | −120.42181 | −0.010 | 0.0057 |
| VASP | r2scan+rvv10 (spin) | 500 | Ca2F4 | 15.940 | 12 | −59.77253 |  | 0.0643 |
| VASP | r2scan+rvv10 | 600 | Ca2F4 | 15.615 | 9 | −59.76114 | 0.025 | 0.0021 |
| VASP | r2scan+rvv10 | 600 | Ca2F4 | 15.615 | 33 | −59.76117 | 0.016 | 0.0021 |
| VASP | r2scan+rvv10 (spin) | 500 | Sr1F2 | 16.284 | 10 | −38.01568 |  | 0.0000 |
| VASP | r2scan+rvv10 | 600 | Sr1F2 | 15.960 | 8 | −38.01176 | 0.040 | 0.0000 |
| VASP | r2scan+rvv10 | 600 | Sr1F2 | 15.960 | 22 | −38.01267 | 0.046 | 0.0000 |
| VASP | r2scan+rvv10 (spin) | 500 | Ru2O4 | 10.396 | 15 | −80.16348 |  | 0.1386 |
| VASP | r2scan+rvv10 | 600 | Ru2O4 | 10.327 | 24 | −80.19025 | −0.016 | 0.0177 |
| VASP | r2scan+rvv10 (spin) | 500 | Ru2O4 | 10.327 | 33 | −80.16431 |  | 0.0301 |
| VASP | r2scan+rvv10 | 500 | Ru2O4 | 10.327 | 33 | −80.16432 |  | 0.0307 |
| VASP | r2scan+rvv10 (spin) | 500 | Ru2O4 | 10.327 | 33 | −80.23112 |  | 0.1119 |
| VASP | r2scan+rvv10 (spin) | 500 | Ru4O8 | 10.327 | 18 | −160.34612 |  | 0.3555 |
| VASP | r2scan+rvv10 (spin) | 500 | Ru4O8 | 10.327 | 32 | −160.32042 |  | 0.1980 |
| VASP | r2scan+rvv10 (spin) | 500 | Ru4O8 | 10.327 | 17 | −160.34829 |  | 0.3840 |
| VASP | r2scan+rvv10 (spin) | 600 | Ru4O8 | 10.333 | 13 | −160.41009 | 0.021 | 0.0025 |
| VASP | r2scan+rvv10 (spin) | 600 | Ru4O8 | 10.324 | 13 | −160.40812 | −0.027 | 0.0008 |
| VASP | r2scan+rvv10 (spin) | 600 | Ru2O4 | 10.422 | 24 | −80.24957 | 0.023 | 0.0257 |
| VASP | r2scan+rvv10 (spin) | 600 | Ru2O4 | 10.422 | 84 | −80.25477 | −0.007 | 0.0274 |
| VASP | r2scan+rvv10 (spin) | 500 | Ca8Ge4O16 | 14.464 | 6 | −319.04652 |  | 0.2041 |
| VASP | r2scan+rvv10 | 600 | Ca8Ge4O16 | 14.283 | 5 | −319.14020 | 0.009 | 0.0185 |
| VASP | r2scan+rvv10 | 600 | Ca8Ge4O16 | 14.283 | 16 | −319.14242 | 0.001 | 0.0199 |
| VASP | r2scan+rvv10 (spin) | 500 | Sr2Ti2O6 | 11.924 | 12 | −138.81966 |  | 0.0113 |
| VASP | r2scan+rvv10 | 600 | Sr2Ti2O6 | 11.824 | 6 | −138.82497 | 0.016 | 0.0024 |
| VASP | r2scan+rvv10 | 600 | Sr2Ti2O6 | 11.824 | 27 | −138.84486 | −0.047 | 0.0079 |
| VASP | r2scan+rvv10 (spin) | 500 | Ca16Ge16O48 | 12.122 | 3 | −885.85436 |  | 0.2712 |
| VASP | r2scan+rvv10 | 600 | Ca16Ge16O48 | 12.010 | 3 | −886.05666 | 0.023 | 0.0240 |
| VASP | r2scan+rvv10 | 600 | Ca16Ge16O48 | 12.010 | 6 | −886.06678 | 0.005 | 0.0228 |
| VASP | r2scan+rvv10 (spin) | 500 | Sr1Ti1O3 | 11.953 | 10 | −69.40312 |  | 0.0000 |
| VASP | r2scan+rvv10 | 600 | Sr1Ti1O3 | 11.838 | 8 | −69.41025 | 0.042 | 0.0000 |
| VASP | r2scan+rvv10 | 600 | Sr1Ti1O3 | 11.838 | 28 | −69.42068 | −0.004 | 0.0000 |
| VASP | r2scan+rvv10 (spin) | 500 | Sr4Ca1F10 | 15.673 | 8 | −182.09950 |  | 0.0230 |
| VASP | r2scan+rvv10 | 600 | Sr4Ca1F10 | 15.407 | 6 | −182.09729 | −0.002 | 0.0008 |
| VASP | r2scan+rvv10 | 600 | Sr4Ca1F10 | 15.407 | 18 | −182.09762 | −0.005 | 0.0011 |
| VASP | r2scan+rvv10 (spin) | 500 | Sr3Ti2Ru1O9 | 11.959 | 7 | −211.23012 |  | 0.1015 |
| VASP | r2scan+rvv10 (spin) | 600 | Sr3Ti2Ru1O9 | 11.882 | 13 | −211.24975 | 0.043 | 0.0050 |
| VASP | r2scan+rvv10 | 500 | Sr3Ti2Ru1O9 | 11.882 | 17 | −210.83932 |  | 0.1413 |
| VASP | r2scan+rvv10 (spin) | 500 | Sr3Ti2Ru1O9 | 11.882 | 17 | −211.22284 |  | 0.0190 |
| VASP | r2scan+rvv10 (spin) | 500 | Sr6Ti4Ru2O18 | 11.882 | 25 | −422.25818 |  | 0.0924 |
| VASP | r2scan+rvv10 (spin) | 500 | Sr3Ti2Ru1O9 | 11.882 | 24 | −211.23591 |  | 0.0238 |
| VASP | r2scan+rvv10 (spin) | 500 | Sr6Ti4Ru2O18 | 11.882 | 10 | −422.37130 |  | 0.0205 |
| VASP | r2scan+rvv10 (spin) | 500 | Sr3Ti2Ru1O9 | 11.880 | 24 | −211.17884 |  | 0.0738 |
| VASP | r2scan+rvv10 (spin) | 500 | Sr3Ti2Ru1O9 | 11.882 | 13 | −211.21530 |  | 0.0038 |
| VASP | r2scan+rvv10 (spin) | 500 | Sr3Ti2Ru1O9 | 11.880 | 24 | −211.17880 |  | 0.0601 |
| VASP | r2scan+rvv10 (spin) | 600 | Sr3Ti2Ru1O9 | 11.882 | 38 | −211.26720 | 0.007 | 0.0180 |
